# Thermal expansion and heat capacity: K6Rb6Tl6Hg7Au7F32, polymorph S36

The nominal charges in K6Rb6Tl6Hg7Au7F32 are K +1, Rb +1, Tl +1, Hg +1, Au +1 and F -1.

Thermal expansion and heat capacity of polymorph S36, from harmonic phonons in the learned potential
| At 300 K | Value | Error bar | The bar covers |
| --- | --- | --- | --- |
| Volume expansion, first order (10⁻⁶/K) | 62.7 | ±17.8 | supercell, mesh and strain; the two theories |
| Volume expansion, quasi-harmonic over volume (10⁻⁶/K) | 80.3 | ±17.9 | the two theories; the fit's range |
| Grüneisen parameter, αBV/Cv | 0.92 | ±0.26 | supercell, mesh and strain; the two theories |
| Cp (J/(K mol of atoms)) | 23.75 | ±0.26 | supercell, mesh and strain; the expansion's bar |
| Vibrational entropy (J/(K mol of atoms)) | 38.65 | ±0.01 | supercell, mesh and strain |
| Static bulk modulus (GPa) | 29.5 | ±0.1 | supercell, mesh and strain |
| Bulk modulus, quasi-harmonic over volume (GPa) | 23.9 | ±1.1 | the fit's range |
| Cp (J/(g K)) | 0.283 | ±0.003 | supercell, mesh and strain; the expansion's bar |
| Debye temperature of the hot limit, from the mean square frequency (K) | 364 | not calculated | nothing |

Linear expansion of S36 at 300 K, to first order (10⁻⁶/K)
| Run | Along a | Along b | Along c | Least principal value | Middle | Greatest |
| --- | --- | --- | --- | --- | --- | --- |
| Main | 6.0 | 21.2 | 33.0 | 4.5 | 23.5 | 34.7 |
| Repeated with other settings | 13.6 | 20.6 | 26.2 | 4.1 | 25.5 | 36.0 |

Against temperature
| T (K) | Volume expansion, first order (10⁻⁶/K) | Volume expansion, quasi-harmonic over volume (10⁻⁶/K) | Cp, first order (J/(g K)) | Bulk modulus, quasi-harmonic over volume (GPa) |
| --- | --- | --- | --- | --- |
| 100 | 45.2 | 51.5 | 0.197 | 27.5 |
| 200 | 58.8 | 70.2 | 0.261 | 25.7 |
| 300 | 62.7 | 80.3 | 0.283 | 23.9 |
| 400 | 64.2 | 89.6 | 0.294 | 21.9 |
| 600 | 65.4 | none | 0.304 | none |

Sources of the error bar on the first-order volume expansion of S36, added in quadrature
| Source | Arithmetic | Change (10⁻⁶/K) |
| --- | --- | --- |
| supercell, mesh and strain | 65.63 − 62.69 | 2.94 |
| the two theories | 80.29 − 62.69 | 17.60 |

Limits and warnings
No bar covers anharmonicity beyond the quasi-harmonic level or the functional's error. Over all directions, the two runs' linear expansions of S36 differ by up to 17.1 × 10⁻⁶/K, or 57% of the range of the main run's principal values, so the anisotropy isn't resolved.
For these phonons DFT's structure of S36 was relaxed afresh in the learned potential, which changed it by 1.5% in volume and up to 1.04 Å in an atom's place. The phonons are those of the result, which can differ from the search's structure too.
In S36 42% of the rms force at 300 K isn't harmonic, so its values at that temperature and above are rough.
No separate long-range electric term is added to the phonons, so the splitting of longitudinal from transverse optical modes is missing at Γ and rough near it.
Values above room temperature assume that the phase survives. The electrons' heat capacity is left out.

Wall time and hardware
The relaxation and the phonons at rest, under strain and at each volume, with their tests, in the learned potential, for S36 (64 atoms in the cell): 477 s on one H100 and 20 CPU cores, both shared with up to five other calculations.


The route over volume fits a parabola to the phonons' free energy and entropy. On the same volumes, other polynomials give:
| T (K) | Fit | Volume expansion (10⁻⁶/K) | Bulk modulus (GPa) |
| --- | --- | --- | --- |
| 300 | Parabola, as above | 80.3 | 23.9 |
| 300 | Cubic | 78.1 | 25.3 |
| 300 | Quartic | 67.1 | 28.1 |
So these quasi-harmonic values hang on the fit's order, which no bar covers. The higher orders also follow the noise more, so they
  don't replace the parabola's.